# Self-consistent phonons for S2: GdMnSbO5

Its self-consistent runs, the preliminary ones and those for corrections included. Energies and band edges depend on the cutoff and k-points, and different programs and functionals share no zero. A gap that is reported also takes in k-points off these meshes
| Program | Functional | Cutoff (eV) | Cell | Å³/atom | k-points | Energy (eV) | Band edges on its mesh (eV) | Pressure (GPa) | Largest force (eV/Å) |
| --- | --- | --- | --- | --- | --- | --- | --- | --- | --- |
| Our DFT code | r2scan+rvv10 (spin) | 500 | Gd4Mn4Sb4O20 | 12.129 | 14 | −90367.83399 | 12.3191 13.6322 | −0.520 | 0.0596 |
| Our DFT code | r2scan+rvv10 (spin) | 500 | Gd4Mn4Sb4O20 | 12.091 | 14 | −90367.83750 | 12.4006 13.7050 | −0.003 | 0.0035 |
| Our DFT code | r2scan+rvv10 (spin) | 500 | Gd4Mn4Sb4O20 | 12.091 | 38 | −90367.83763 | 12.4024 13.7050 | −0.003 | 0.0035 |
| Our DFT code | r2scan+rvv10 (spin) | 500 | Gd4Mn4Sb4O20 | 12.091 | 12 | −90367.83764 | 12.3984 13.9336 | −0.003 | 0.0035 |
| Our DFT code | r2scan+rvv10 (spin) | 500 | Gd8Mn8Sb8O40 | 12.206 | 6 | −180732.46794 | 12.6434 13.4608 | −1.382 | 2.8555 |
| Our DFT code | r2scan+rvv10 (spin) | 500 | Gd8Mn8Sb8O40 | 12.206 | 6 | −180732.68470 | 12.3982 13.6557 | −0.599 | 2.2912 |
| Our DFT code | r2scan+rvv10 (spin) | 500 | Gd8Mn8Sb8O40 | 12.206 | 6 | −180732.98055 | 12.3603 13.5858 | −0.529 | 3.3519 |
| Our DFT code | r2scan+rvv10 (spin) | 500 | Gd8Mn8Sb8O40 | 12.206 | 6 | −180732.68459 | 12.5599 13.5727 | −0.146 | 2.3302 |
| Our DFT code | r2scan+rvv10 (spin) | 500 | Gd8Mn8Sb8O40 | 12.206 | 6 | −180732.41873 | 12.6569 13.5196 | −1.052 | 3.5999 |
| Our DFT code | r2scan+rvv10 (spin) | 500 | Gd8Mn8Sb8O40 | 12.206 | 6 | −180732.67744 | 12.5737 13.5613 | −0.257 | 2.8433 |
| Our DFT code | r2scan+rvv10 (spin) | 500 | Gd8Mn8Sb8O40 | 12.206 | 6 | −180733.00199 | 12.6213 13.6334 | −0.946 | 2.9549 |
| Our DFT code | r2scan+rvv10 (spin) | 500 | Gd8Mn8Sb8O40 | 12.206 | 6 | −180733.19601 | 12.4166 13.5261 | −0.780 | 2.8226 |
| Our DFT code | r2scan+rvv10 (spin) | 500 | Gd8Mn8Sb8O40 | 12.206 | 6 | −180732.09103 | 12.5803 13.6973 | 0.010 | 4.0865 |
| Our DFT code | r2scan+rvv10 (spin) | 500 | Gd8Mn8Sb8O40 | 12.206 | 6 | −180732.55257 | 12.5179 13.6399 | −0.277 | 2.3033 |
| Our DFT code | r2scan+rvv10 (spin) | 500 | Gd8Mn8Sb8O40 | 12.206 | 6 | −180729.55421 |  | 0.150 | 2.5764 |
| Our DFT code | r2scan+rvv10 (spin) | 500 | Gd8Mn8Sb8O40 | 12.206 | 6 | −180732.46656 | 12.4218 13.6863 | −0.058 | 3.2724 |
| Our DFT code | r2scan+rvv10 (spin) | 500 | Gd8Mn8Sb8O40 | 12.206 | 6 | −180732.45131 | 12.3110 13.4989 | −0.561 | 3.8315 |
| Our DFT code | r2scan+rvv10 (spin) | 500 | Gd8Mn8Sb8O40 | 12.206 | 6 | −180732.58236 | 12.3816 13.6388 | −0.644 | 2.5454 |

Further known sources of error: the choice of spin order or orbital filling.
